# A search for the easiest sulfiding for F1-1: Ba12Zr2Ti2Si3Ge3Pb2O36

Its self-consistent runs, the preliminary ones and those for corrections included. Energies and band edges depend on the cutoff and k-points, and different programs and functionals share no zero
| Program | Functional | Cutoff (eV) | Cell | Å³/atom | k-points | Energy (eV) | Pressure (GPa) | Largest force (eV/Å) |
| --- | --- | --- | --- | --- | --- | --- | --- | --- |
| VASP | r2scan+rvv10 (spin) | 500 | Ba4Ge8O20 | 12.333 | 7 | −405.92536 |  | 0.2115 |
| VASP | r2scan+rvv10 | 600 | Ba4Ge8O20 | 12.179 | 6 | −406.00955 | −0.090 | 0.0362 |
| VASP | r2scan+rvv10 | 600 | Ba4Ge8O20 | 12.179 | 20 | −406.02058 | −0.094 | 0.0367 |
| VASP | r2scan+rvv10 (spin) | 500 | Ba8Si4O16 | 16.029 | 6 | −438.99417 |  | 0.0820 |
| VASP | r2scan+rvv10 | 600 | Ba8Si4O16 | 15.754 | 5 | −439.03793 | −0.018 | 0.0126 |
| VASP | r2scan+rvv10 | 600 | Ba8Si4O16 | 15.754 | 16 | −439.04045 | 0.002 | 0.0135 |
| VASP | r2scan+rvv10 (spin) | 500 | Ba1Ti1O3 | 13.040 | 16 | −77.00725 |  | 0.0569 |
| VASP | r2scan+rvv10 | 600 | Ba1Ti1O3 | 12.866 | 12 | −77.02328 | 0.108 | 0.0233 |
| VASP | r2scan+rvv10 | 600 | Ba1Ti1O3 | 12.866 | 58 | −77.02735 | 0.085 | 0.0378 |
| VASP | r2scan+rvv10 (spin) | 500 | Ba2Zr1Pb1O6 | 15.325 | 4 | −197.50011 |  | 0.0809 |
| VASP | r2scan+rvv10 | 600 | Ba2Zr1Pb1O6 | 15.136 | 4 | −197.52845 | 0.072 | 0.0059 |
| VASP | r2scan+rvv10 | 600 | Ba2Zr1Pb1O6 | 15.136 | 10 | −197.53703 | 0.057 | 0.0057 |
| VASP | r2scan+rvv10 (spin) | 500 | Ba4Ti2Si4O16 | 14.713 | 7 | −353.01723 |  | 0.1326 |
| VASP | r2scan+rvv10 | 600 | Ba4Ti2Si4O16 | 14.485 | 5 | −353.08670 | 0.007 | 0.0347 |
| VASP | r2scan+rvv10 | 600 | Ba4Ti2Si4O16 | 14.485 | 12 | −353.08763 | −0.016 | 0.0356 |
| VASP | r2scan+rvv10 (spin) | 500 | Ba4Ge4O12 | 17.052 | 8 | −282.76297 |  | 0.2383 |
| VASP | r2scan+rvv10 | 600 | Ba4Ge4O12 | 16.795 | 6 | −282.80753 | −0.051 | 0.0197 |
| VASP | r2scan+rvv10 | 600 | Ba4Ge4O12 | 16.795 | 22 | −282.80870 | −0.107 | 0.0203 |
| VASP | r2scan+rvv10 (spin) | 500 | Ba2Pb2O6 | 15.855 | 8 | −220.21707 |  | 0.0173 |
| VASP | r2scan+rvv10 | 600 | Ba2Pb2O6 | 15.652 | 8 | −220.22724 | 0.029 | 0.0036 |
| VASP | r2scan+rvv10 | 600 | Ba2Pb2O6 | 15.652 | 27 | −220.23679 | 0.024 | 0.0059 |
| VASP | r2scan+rvv10 (spin) | 500 | Ba6Si6O18 | 17.164 | 6 | −418.35463 |  | 0.1394 |
| VASP | r2scan+rvv10 | 600 | Ba6Si6O18 | 16.892 | 4 | −418.39605 | −0.021 | 0.0044 |
| VASP | r2scan+rvv10 | 600 | Ba6Si6O18 | 16.892 | 17 | −418.39730 | −0.021 | 0.0044 |
| VASP | r2scan+rvv10 (spin) | 500 | Ba3Zr2Pb1O9 | 15.170 | 6 | −284.82889 |  | 0.2131 |
| VASP | r2scan+rvv10 | 600 | Ba3Zr2Pb1O9 | 15.007 | 6 | −284.88534 | 0.060 | 0.0119 |
| VASP | r2scan+rvv10 | 600 | Ba3Zr2Pb1O9 | 15.007 | 17 | −284.89422 | 0.045 | 0.0168 |
| VASP | r2scan+rvv10 | 600 | S1H2 | 650.000 | 1 | −14.82476 | −0.001 | 0.0001 |
| VASP | r2scan+rvv10 | 600 | O1H2 | 650.000 | 1 | −15.06425 | −0.002 | 0.0013 |
| VASP | r2scan+rvv10 | 600 | O1H2 | 650.000 | 1 | −15.06426 | −0.002 | 0.0012 |
| VASP | r2scan+rvv10 (spin) | 500 | Pb4S4 | 26.762 | 12 | −259.18728 |  | 0.0161 |
| VASP | r2scan+rvv10 | 600 | Pb4S4 | 26.123 | 8 | −259.20565 | −0.004 | 0.0071 |
| VASP | r2scan+rvv10 | 600 | Pb4S4 | 26.123 | 27 | −258.96889 | 0.428 | 0.0062 |
| VASP | r2scan+rvv10 | 600 | Pb4S4 | 26.255 | 27 | −258.98092 | 0.034 | 0.0012 |
| VASP | r2scan+rvv10 (spin) | 500 | Ba4Ge2S8 | 28.150 | 8 | −223.14866 |  | 0.0447 |
| VASP | r2scan+rvv10 | 600 | Ba4Ge2S8 | 27.322 | 6 | −223.20760 | 0.002 | 0.0077 |
| VASP | r2scan+rvv10 | 600 | Ba4Ge2S8 | 27.322 | 22 | −223.21298 | 0.069 | 0.0080 |
| VASP | r2scan+rvv10 (spin) | 500 | Ba4S4O16 | 14.519 | 8 | −293.02377 |  | 0.1234 |
| VASP | r2scan+rvv10 | 600 | Ba4S4O16 | 14.210 | 6 | −293.16511 | −0.047 | 0.0299 |
| VASP | r2scan+rvv10 | 600 | Ba4S4O16 | 14.210 | 20 | −293.16619 | −0.089 | 0.0283 |
| VASP | r2scan+rvv10 (spin) | 500 | Ba2Zr2O6 | 14.837 | 6 | −174.64725 |  | 0.0033 |
| VASP | r2scan+rvv10 | 600 | Ba2Zr2O6 | 14.758 | 6 | −174.67862 | 0.031 | 0.0013 |
| VASP | r2scan+rvv10 | 600 | Ba2Zr2O6 | 14.758 | 18 | −174.68770 | −0.022 | 0.0007 |
| VASP | r2scan+rvv10 (spin) | 500 | Ba3Ge12O27 | 13.409 | 6 | −488.62802 |  | 0.2541 |
| VASP | r2scan+rvv10 | 600 | Ba3Ge12O27 | 13.203 | 6 | −488.77011 | 0.103 | 0.0194 |
| VASP | r2scan+rvv10 | 600 | Ba3Ge12O27 | 13.203 | 11 | −488.77298 | −0.077 | 0.0207 |
| VASP | r2scan+rvv10 (spin) | 500 | Ba8Ge4O16 | 17.061 | 6 | −442.40770 |  | 0.1736 |
| VASP | r2scan+rvv10 | 600 | Ba8Ge4O16 | 16.780 | 5 | −442.47778 | −0.081 | 0.0268 |
| VASP | r2scan+rvv10 | 600 | Ba8Ge4O16 | 16.780 | 20 | −442.48053 | −0.078 | 0.0261 |
| VASP | r2scan+rvv10 (spin) | 500 | Ba4S4O16 | 14.245 | 8 | −292.50017 |  | 0.1461 |
| VASP | r2scan+rvv10 | 600 | Ba4S4O16 | 14.215 | 6 | −293.16480 | −0.047 | 0.0307 |
| VASP | r2scan+rvv10 | 600 | Ba4S4O16 | 14.214 | 6 | −293.16571 | 0.004 | 0.0036 |
| VASP | r2scan+rvv10 | 600 | Ba4S4O16 | 14.214 | 20 | −293.16638 | −0.066 | 0.0035 |
| VASP | r2scan+rvv10 (spin) | 500 | Ba2Zr1Ti1O6 | 13.719 | 8 | −164.36157 |  | 0.0161 |
| VASP | r2scan+rvv10 | 600 | Ba2Zr1Ti1O6 | 13.629 | 4 | −164.37393 | 0.035 | 0.0001 |
| VASP | r2scan+rvv10 | 600 | Ba2Zr1Ti1O6 | 13.629 | 10 | −164.38678 | 0.005 | 0.0005 |
